# Excerpts of the magnetic runs: Co3Mo5F26 (part 2 of 3)

These runs are our DFT code's, and start from VASP's structure. Unless another functional is named they are based on r²SCAN, with a Hubbard U where the polymorph has one.

The nominal charges in Co3Mo5F26 are Co +2, Mo +4 and F -1.

Collinear spin orders in r²SCAN+U, polymorph S52: the lowest 14 of 38, each against parallel spins in its own supercell (rows of the matrix on the primitive cell)
supercell    spins             above parallel (meV a primitive cell)  gap (eV)
100/010/001  uududduu          -46.120                                1.51
100/010/001  uuddduuu          -45.688                                1.50
100/010/001  uuuddduu          -43.523                                1.51
100/010/001  uudddduu          -40.847                                1.50
100/010/001  uuudddud          -40.821                                1.49
100/010/001  uududuud          -38.062                                1.50
100/010/001  uuududdd          -37.794                                1.48
100/020/001  udddduuuduuuuddd  -36.446                                1.51
100/010/001  ududduuu          -36.224                                1.54
110/020/001  dduuuudduuddddud  -34.633                                1.50
200/010/001  uddduuduududduud  -34.274                                1.52
100/010/002  uududdudddududdu  -34.232                                1.52
100/010/001  uududdud          -33.975                                1.53
110/020/001  dddududuuuududdd  -32.849                                1.53

The order that is called the lowest from here on, polymorph S52
uududduu in 100/010/001


Our DFT code, HSE06, polymorph S52, the lowest order, run in supercell 100/010/001
Crystal: 34 atoms, lattice volume = 446.258 Å³
Magnetization: 5.0000 μB (154.0000 up, 149.0000 down)
Absolute magnetization: 18.9084 μB (∫|ρ↑−ρ↓|, with the PAW one-centre terms)
E sigma→0 (E₀):  -61185.357729 eV

Our DFT code, HSE06, polymorph S52, a rival (uuddduuu in 100/010/001), run in supercell 100/010/001
Crystal: 34 atoms, lattice volume = 446.258 Å³
Magnetization: 5.0000 μB (154.0000 up, 149.0000 down)
Absolute magnetization: 18.9090 μB (∫|ρ↑−ρ↓|, with the PAW one-centre terms)
E sigma→0 (E₀):  -61185.357178 eV

That rival above the lowest order, polymorph S52. It is the closest among the orders that fit one supercell with the lowest, kept their moments before the hybrid and differ from it in the fitted pairs' alignments. The hybrid's difference is rounded to a hundredth of a meV
functional  meV a primitive cell
r²SCAN+U    0.432
HSE06       0.550



The lowest order after its own relaxation in r²SCAN+U+D4, polymorph S52
state         atoms  volume (Å³ an atom)  space group  E (eV)        gap (eV)  moments (μB)
lowest order  34     13.105               P1           -61287.32605  1.5       Co +2.65,+2.65,-2.64 Mo +1.06,-1.12,-1.05,+1.07,+1.17



Our DFT code, the lowest of the runs with spin–orbit coupling, polymorph S52. Fully relativistic potentials give this energy a zero of its own.
  R²SCAN+U gives a shell that isn't half full too little orbital moment, in an f shell by several times, so its orbital and total
  moments here are unreliable
Magnetization: |M| = 4.9954 μB,  M = (+3.5332, +3.5314, -0.0006) μB
E sigma→0 (E₀):  -61251.596514 eV
--- Hubbard shell moments (per corrected site; Tr N in electrons; μ in μ_B) ---
  shell 0 (Co): Tr N=7.1293  μ_S=(+2.0024, +2.0021, -0.0002)  μ_L=(+0.0709, +0.0733, +0.0047)  μ=(+2.0733, +2.0755, +0.0045)
  shell 1 (Co): Tr N=7.1303  μ_S=(+2.0023, +2.0020, +0.0006)  μ_L=(+0.0677, +0.0701, +0.0047)  μ=(+2.0700, +2.0722, +0.0053)
  shell 2 (Co): Tr N=7.1297  μ_S=(-2.0013, -2.0015, -0.0001)  μ_L=(-0.0647, -0.0659, +0.0013)  μ=(-2.0660, -2.0674, +0.0011)
  shell 3 (Mo): Tr N=3.7205  μ_S=(+1.2488, +1.2495, +0.0001)  μ_L=(-0.0902, -0.0908, +0.0035)  μ=(+1.1586, +1.1587, +0.0035)
  shell 4 (Mo): Tr N=3.7026  μ_S=(-1.2318, -1.2323, +0.0008)  μ_L=(+0.0646, +0.0729, -0.0131)  μ=(-1.1673, -1.1593, -0.0123)
  (the other shells' lines are left out)

Our DFT code, high-frequency dielectric response in HSE06, polymorph S52
The run left the spins that it started with, so it sets no share of exact exchange, and the final method is HSE06+D4.

On the structure relaxed in HSE06+D4, polymorph S52 (34 atoms, P1, 13.174 Å³ an atom). The gaps are between the points of a coarse k-mesh, and so are upper limits
method and order          E (eV)        gap (eV)  net moment (μB)  moments (μB)
HSE06+D4, lowest order    -61189.21389  1.804     5.0              Co +2.65,+2.64,-2.63 Mo +1.03,-1.10,-1.03,+1.04,+1.15
HSE06+D4, parallel spins  -61189.10364  1.819     19.0             Co +2.65,+2.65,+2.64 Mo +1.04,+1.14,+1.04,+1.07,+1.16

The lowest order's own cell after that relaxation, and its moments over 0.3 μB, polymorph S52
a =   4.9021  -5.8810   0.0307  (Å; length 7.656)
b =   4.9136   5.8905   0.0329  (Å; length 7.671)
c =   0.0340   0.0015   7.7532  (Å; length 7.753)
element  fractional position   moment (μB)
Co       0.6327 0.0858 0.3940  +2.65
Co       0.0846 0.6333 0.3983  +2.65
Co       0.5531 0.5531 0.9009  -2.63
Mo       0.6204 0.0710 0.8925  +1.03
Mo       0.1505 0.1510 0.4038  -1.10
Mo       0.0694 0.6204 0.8974  -1.03
Mo       0.1376 0.1379 0.9092  +1.04
Mo       0.5691 0.5702 0.4031  +1.15

Starting structure, polymorph S73, as r²SCAN+rVV10 relaxed it
atoms  volume (Å³ an atom)
34     12.442

Our DFT code, linear response in r²SCAN+U, polymorph S73, in a first state, with U in = Co 4.0 eV, Mo 4.0 eV, cell repeated 1×1×1
Crystal: 34 atoms, lattice volume = 423.031 Å³
Co (atom 26 and its equivalents): n₀ = 7.1391, χ₀ = -0.0345 eV⁻¹, χ = -0.0301 eV⁻¹, U = 4.194 eV
Co (atom 27 and its equivalents): n₀ = 7.1420, χ₀ = -0.0335 eV⁻¹, χ = -0.0296 eV⁻¹, U = 3.997 eV
Co (atom 28 and its equivalents): n₀ = 7.1347, χ₀ = -0.0332 eV⁻¹, χ = -0.0292 eV⁻¹, U = 4.104 eV
Mo (atom 29 and its equivalents): n₀ = 3.6800, χ₀ = -0.2354 eV⁻¹, χ = -0.1394 eV⁻¹, U = 2.924 eV
Mo (atom 30 and its equivalents): n₀ = 3.6506, χ₀ = -0.2342 eV⁻¹, χ = -0.1407 eV⁻¹, U = 2.833 eV
Mo (atom 31 and its equivalents): n₀ = 3.6679, χ₀ = -0.2361 eV⁻¹, χ = -0.1428 eV⁻¹, U = 2.764 eV
Mo (atom 32 and its equivalents): n₀ = 3.6781, χ₀ = -0.2390 eV⁻¹, χ = -0.1419 eV⁻¹, U = 2.860 eV
Mo (atom 33 and its equivalents): n₀ = 3.6542, χ₀ = -0.2354 eV⁻¹, χ = -0.1411 eV⁻¹, U = 2.837 eV

Our DFT code, linear response in r²SCAN+U, polymorph S73, in the lowest state of the search below, with U in = Co 4.1 eV, Mo 2.84 eV, cell repeated 1×1×1
Crystal: 34 atoms, lattice volume = 423.031 Å³
Co (atom 26 and its equivalents): n₀ = 7.1335, χ₀ = -0.0331 eV⁻¹, χ = -0.0290 eV⁻¹, U = 4.177 eV
Co (atom 27 and its equivalents): n₀ = 7.1366, χ₀ = -0.0328 eV⁻¹, χ = -0.0290 eV⁻¹, U = 4.002 eV
Co (atom 28 and its equivalents): n₀ = 7.1333, χ₀ = -0.0330 eV⁻¹, χ = -0.0291 eV⁻¹, U = 4.131 eV
Mo (atom 29 and its equivalents): n₀ = 3.7211, χ₀ = -0.2464 eV⁻¹, χ = -0.1429 eV⁻¹, U = 2.935 eV
Mo (atom 30 and its equivalents): n₀ = 3.6936, χ₀ = -0.2443 eV⁻¹, χ = -0.1443 eV⁻¹, U = 2.836 eV
Mo (atom 31 and its equivalents): n₀ = 3.7082, χ₀ = -0.2450 eV⁻¹, χ = -0.1462 eV⁻¹, U = 2.759 eV
Mo (atom 32 and its equivalents): n₀ = 3.7214, χ₀ = -0.2498 eV⁻¹, χ = -0.1457 eV⁻¹, U = 2.858 eV
Mo (atom 33 and its equivalents): n₀ = 3.6942, χ₀ = -0.2445 eV⁻¹, χ = -0.1446 eV⁻¹, U = 2.821 eV

U by element, polymorph S73. The U used comes from the state before the last search, as the mean over that element's sites, and the last column is how far it moves when recalculated in that search's lowest state
element  U used (eV)  from             change (eV)
Co       4.1          linear response  0.0
Mo       2.84         linear response  0.0

Occupation-matrix control in r²SCAN+U, polymorph S73, Co with 7 electrons: 12 of 12 starts converged (the shell has 10 high-spin fillings), and the lowest 10 are listed
start                            above lowest (eV an ion)  gap (eV)  moments (μB)
↑ z2 xz yz x2-y2 xy, ↓ z2 xz     0.0000                    1.69      Co |m| 2.65 to 2.65 Mo |m| 1.07 to 1.15
↑ z2 xz yz x2-y2 xy, ↓ z2 yz     0.0000                    1.69      Co |m| 2.65 to 2.65 Mo |m| 1.07 to 1.15
↑ z2 xz yz x2-y2 xy, ↓ x2-y2 xy  0.0035                    1.70      Co |m| 2.65 to 2.65 Mo |m| 1.07 to 1.15
↑ z2 xz yz x2-y2 xy, ↓ z2 x2-y2  0.0088                    1.70      Co |m| 2.65 to 2.65 Mo |m| 1.07 to 1.15
↑ z2 xz yz x2-y2 xy, ↓ xz xy     0.2412                    1.60      Co |m| 2.64 to 2.65 Mo |m| 1.07 to 1.15
↑ z2 xz yz x2-y2 xy, ↓ yz xy     0.2480                    1.58      Co |m| 2.64 to 2.65 Mo |m| 1.07 to 1.15
↑ z2 xz yz x2-y2 xy, ↓ xz yz     0.2668                    1.81      Co |m| 2.65 to 2.65 Mo |m| 1.07 to 1.15
↑ z2 xz yz x2-y2 xy, ↓ z2 xy     0.7016                    1.78      Co |m| 2.65 to 2.65 Mo |m| 1.06 to 1.14
↑ z2 xz yz x2-y2 xy, ↓ xz x2-y2  0.7114                    1.55      Co |m| 2.64 to 2.65 Mo |m| 1.06 to 1.15
↑ z2 xz yz x2-y2 xy, ↓ yz x2-y2  0.7502                    1.62      Co |m| 2.64 to 2.65 Mo |m| 1.06 to 1.14

Occupation-matrix control in r²SCAN+U, polymorph S73, Mo with 2 electrons: 12 of 12 starts converged (the shell has 10 high-spin fillings), and the lowest 10 are listed
start               above lowest (eV an ion)  gap (eV)  moments (μB)
↑ xz yz, ↓ none     0.0000                    1.69      Co |m| 2.65 to 2.65 Mo |m| 1.07 to 1.15
↑ xz xy, ↓ none     0.0000                    1.69      Co |m| 2.65 to 2.65 Mo |m| 1.07 to 1.15
↑ z2 xz, ↓ none     0.0000                    1.69      Co |m| 2.65 to 2.65 Mo |m| 1.07 to 1.15
↑ z2 yz, ↓ none     0.0000                    1.69      Co |m| 2.65 to 2.65 Mo |m| 1.07 to 1.15
↑ z2 xy, ↓ none     0.0000                    1.69      Co |m| 2.65 to 2.65 Mo |m| 1.07 to 1.15
↑ xz x2-y2, ↓ none  0.0000                    1.69      Co |m| 2.65 to 2.65 Mo |m| 1.07 to 1.15
↑ yz x2-y2, ↓ none  0.0000                    1.69      Co |m| 2.65 to 2.65 Mo |m| 1.07 to 1.15
↑ z2 x2-y2, ↓ none  0.0000                    1.69      Co |m| 2.65 to 2.65 Mo |m| 1.07 to 1.15
↑ x2-y2 xy, ↓ none  0.1375                    0.91      Co |m| 2.65 to 2.65 Mo |m| 1.06 to 1.15
↑ yz xy, ↓ none     0.1650                    0.88      F |m| 0.00 to 0.10 Co |m| 2.65 to 2.65 Mo |m| 1.06 to 1.15

U-ramping in r²SCAN+U, polymorph S73
share of U  E (eV)        gap (eV)
0           -61296.85621  0.404
0.1         -61295.64613  0.521
0.2         -61294.44969  0.649
0.4         -61292.09382  0.913
0.6         -61289.78282  1.177
0.8         -61287.51273  1.441
1           -61285.28076  1.7

The routes to the ground state at that U, polymorph S73. Each is named for its start, which the run is free to leave. The fillings tried have the nominal charge's count of electrons, or one within an electron of it. Where none of them beat the state that the search began with, an element's lowest filling is that state's
route                          E (eV)        gap (eV)  moments (μB)
lowest of all                  -61285.39225  1.747     Co +2.65,+2.64,+2.64 Mo -1.07,-1.11,-1.08,-1.05,-1.12
each element's lowest filling  -61285.33368  1.688     Co +2.65,+2.65,+2.65 Mo +1.07,+1.14,+1.10,+1.07,+1.15
Our code's search              -61285.39225  1.747     Co +2.65,+2.64,+2.64 Mo -1.07,-1.11,-1.08,-1.05,-1.12
U-ramping                      -61285.28076  1.7       Co +2.65,+2.65,+2.65 Mo +1.07,+1.13,+1.10,+1.07,+1.15

Unlike fillings after relaxation of the cell and atoms in r²SCAN+U+D4, polymorph S73. The spin orders are calculated on filling 1
state      atoms  volume (Å³ an atom)  space group  E (eV)        gap (eV)  moments (μB)
filling 1  34     12.78                P1           -61287.29084  1.768     Co +2.67,+2.66,+2.67 Mo +1.09,+1.14,+1.10,+1.07,+1.15
filling 2  34     12.816               P1           -61287.27595  1.776     Co +2.67,+2.67,+2.66 Mo +1.08,+1.14,+1.10,+1.07,+1.15
filling 3  34     12.785               P1           -61285.01473  2.025     Co +2.67,+2.66,+2.66 Mo +0.01,+0.01,+0.01,+0.01,+0.01

The same in HSE06+D4, polymorph S73
state      E (eV)        gap (eV)  moments (μB)
filling 1  -61188.96125  2.03      Co +2.67,+2.66,+2.66 Mo +1.08,+1.13,+1.10,+1.06,+1.15
filling 3  -61187.01895  2.147     Co +2.66,+2.65,+2.65 Mo +0.01,+0.01,+0.01,+0.01,+0.01

The primitive cell to which the supercells and wavevectors below refer, and its spins, polymorph S73
a =  -0.9728  -7.5630   0.0628  (Å; length 7.626)
b =  -7.5990  -0.0347  -0.1216  (Å; length 7.600)
c =  -0.8737  -0.0031  -7.5790  (Å; length 7.629)
element  fractional position   moment (μB)
Co       0.6120 0.5114 0.0030  +2.67
Co       0.5820 0.0102 0.5162  +2.67
Co       0.0938 0.5267 0.4622  +2.67
Mo       0.0525 0.9463 0.0332  +1.09
Mo       0.1247 0.4416 0.9814  +1.14
Mo       0.5953 0.5092 0.5045  +1.10
Mo       0.0822 0.0169 0.5171  +1.07
Mo       0.5343 0.0234 0.0139  +1.15

Collinear spin orders in r²SCAN+U, polymorph S73: the lowest 14 of 37, each against parallel spins in its own supercell (rows of the matrix on the primitive cell)
supercell    spins             above parallel (meV a primitive cell)  gap (eV)
200/010/001  ddudduduuuduudud  -46.784                                1.83
100/010/001  uuuddddd          -46.525                                1.82
100/020/001  duduuuddududdduu  -46.361                                1.87
100/010/001  uuuudddu          -41.753                                1.84
100/010/001  uddduuud          -37.240                                1.82
100/010/001  uuduudud          -37.023                                1.79
100/010/001  uuuudddd          -36.734                                1.84
100/010/001  udduuudd          -33.963                                1.84
100/010/001  uduudduu          -33.827                                1.82
100/010/001  uduuduuu          -33.516                                1.79
100/011/002  duudddddddduuudu  -32.976                                1.87
100/010/001  uuddudud          -32.963                                1.80
110/020/001  ddddudduduuuduuu  -32.158                                1.86
100/010/001  ududddud          -30.777                                1.82

The order that is called the lowest from here on, polymorph S73
ddudduduuuduudud in 200/010/001





Classical Monte Carlo on the fitted couplings, without anisotropy, polymorph S73. Those that aren't determined keep the damped fit's own values. The order parameter m is the root of the spins' share in their strongest wavevector, and the other columns are the largest cell's. χ is from the net moment's mean square with nothing subtracted, so in a cell with a net moment it grows with the cell
T (K)  m, 512 spins  m, 1728 spins  m, 4096 spins  C (k_B a spin)  χ (μB/T a spin)  net moment / saturation  wavevector
3.66   0.793         0.759          0.908          1.02            0.135            0.012                    0.125 0.875 0
4.85   0.786         0.723          0.874          1.20            0.177            0.016                    0.125 0.875 0
6      0.769         0.692          0.842          1.22            0.0797           0.012                    0.125 0.875 0
7.96   0.722         0.605          0.775          1.45            0.141            0.018                    0.125 0.875 0
10     0.660         0.544          0.682          1.38            0.379            0.033                    0.125 0.875 0
13.1   0.509         0.472          0.433          1.89            2.72             0.116                    0 0 0
17.3   0.267         0.170          0.120          0.96            0.083            0.022                    0.125 0.875 0
21.4   0.234         0.139          0.094          0.52            0.0328           0.015                    0.125 0.875 0
28.4   0.220         0.128          0.086          0.26            0.0201           0.014                    0 0.125 0

Peaks in that Monte Carlo, polymorph S73
spins  peak of m's variance (K)  maximum of smoothed C (K)  its height (k_B a spin)
512    14.14                     13.1                       1.83
1728   14.2                      14                         1.96
4096   11.53                     14                         1.88
peak of m's variance for 8 sets of couplings drawn from the fit's errors, each cooled through half as many temperatures, 512 spins (K): 14.15, 19.74, 12.49, 11.64, 16.68, 13.21, 15.5, 16.36
their standard deviation (K): 2.64
m at the lowest temperature (0.828 K), from the smallest cell to the largest: 0.824, 0.827, 0.980
the largest cell's strongest wavevector at the 41 temperatures below the peak: 0.125 0.875 0 at 41
its highest m there: 0.980

The lowest order after its own relaxation in r²SCAN+U+D4, polymorph S73. A supercell has its own k-mesh, so this energy doesn't compare with the primitive cell's
state         atoms  volume (Å³ an atom)  space group  E (eV)         gap (eV)  moments (μB)
lowest order  68     12.732               P1           -122574.68397  1.827     Co -2.67,-2.65,+2.66,+2.67,+2.65,-2.66 Mo |m| 1.05 to 1.12



Our DFT code, the lowest of the runs with spin–orbit coupling, polymorph S73. Fully relativistic potentials give this energy a zero of its own.
  R²SCAN+U gives a shell that isn't half full too little orbital moment, in an f shell by several times, so its orbital and total
  moments here are unreliable
Magnetization: |M| = 0.0000 μB,  M = (-0.0000, +0.0000, +0.0000) μB
E sigma→0 (E₀):  -122503.131477 eV
--- Hubbard shell moments (per corrected site; Tr N in electrons; μ in μ_B) ---
  shell 0 (Co): Tr N=7.1335  μ_S=(-0.1014, -2.0496, +1.9470)  μ_L=(-0.0010, -0.0667, +0.0621)  μ=(-0.1024, -2.1163, +2.0091)
  shell 1 (Co): Tr N=7.1375  μ_S=(-0.1012, -2.0479, +1.9456)  μ_L=(-0.0050, -0.0678, +0.0681)  μ=(-0.1062, -2.1158, +2.0137)
  shell 2 (Co): Tr N=7.1327  μ_S=(+0.1016, +2.0507, -1.9482)  μ_L=(+0.0027, +0.0678, -0.0694)  μ=(+0.1043, +2.1184, -2.0177)
  shell 3 (Mo): Tr N=3.7105  μ_S=(-0.0652, -1.3007, +1.2360)  μ_L=(+0.0076, +0.0269, -0.0777)  μ=(-0.0576, -1.2738, +1.1584)
  shell 4 (Mo): Tr N=3.6894  μ_S=(-0.0627, -1.2655, +1.2012)  μ_L=(+0.0105, +0.0891, -0.0407)  μ=(-0.0522, -1.1764, +1.1605)
  (the other shells' lines are left out)

Our DFT code, high-frequency dielectric response in HSE06, polymorph S73
The run left the spins that it started with, so it sets no share of exact exchange, and the final method is HSE06+D4.

On the structure relaxed in HSE06+D4, polymorph S73 (68 atoms, P1, 12.965 Å³ an atom). The gaps are between the points of a coarse k-mesh, and so are upper limits
method and order          E (eV)         gap (eV)  net moment (μB)  moments (μB)
HSE06+D4, lowest order    -122378.35263  2.044     0.0              Co -2.66,-2.65,+2.63,+2.66,+2.65,-2.63 Mo |m| 1.03 to 1.10
HSE06+D4, parallel spins  -122378.20241  2.021     38.0             Co +2.67,+2.66,+2.64,+2.67,+2.66,+2.64 Mo |m| 1.03 to 1.13

The lowest order's own cell after that relaxation, and its moments over 0.3 μB, polymorph S73
a =  -7.6125  -0.0048   0.0032  (Å; length 7.613)
b =  -0.7494  -0.0863  -7.6402  (Å; length 7.677)
c =  -1.8891 -15.1588  -0.0142  (Å; length 15.276)
element  fractional position   moment (μB)
Co       0.5123 0.0035 0.3088  -2.66
Co       0.0102 0.5128 0.2893  -2.65
Co       0.5093 0.4811 0.0491  +2.63
Mo       0.9499 0.0282 0.0229  -1.03
Mo       0.4404 0.9893 0.0653  -1.09
Mo       0.5077 0.5048 0.3005  +1.06
Mo       0.0110 0.5111 0.0392  -1.03
Mo       0.0267 0.0107 0.2665  +1.10
Co       0.5123 0.0035 0.8088  +2.66
Co       0.0102 0.5128 0.7893  +2.65
Co       0.5093 0.4811 0.5491  -2.63
Mo       0.9499 0.0282 0.5229  +1.03
Mo       0.4404 0.9893 0.5653  +1.09
Mo       0.5077 0.5048 0.8005  -1.06
Mo       0.0110 0.5111 0.5392  +1.03
Mo       0.0267 0.0107 0.7665  -1.10

Starting structure, polymorph F2 (state F2-1), as r²SCAN+rVV10 relaxed it
atoms  volume (Å³ an atom)
34     12.607

Our DFT code, linear response in r²SCAN+U, polymorph F2, in a first state, with U in = Co 4.0 eV, Mo 4.0 eV, cell repeated 1×1×1
Crystal: 34 atoms, lattice volume = 428.645 Å³
Co (atom 26 and its equivalents): n₀ = 7.1404, χ₀ = -0.0365 eV⁻¹, χ = -0.0315 eV⁻¹, U = 4.331 eV
Co (atom 27 and its equivalents): n₀ = 7.1286, χ₀ = -0.0321 eV⁻¹, χ = -0.0284 eV⁻¹, U = 4.054 eV
Co (atom 28 and its equivalents): n₀ = 7.1400, χ₀ = -0.0363 eV⁻¹, χ = -0.0314 eV⁻¹, U = 4.298 eV
Mo (atom 29 and its equivalents): n₀ = 3.6682, χ₀ = -0.2344 eV⁻¹, χ = -0.1400 eV⁻¹, U = 2.874 eV
Mo (atom 30 and its equivalents): n₀ = 3.6474, χ₀ = -0.2329 eV⁻¹, χ = -0.1413 eV⁻¹, U = 2.779 eV
Mo (atom 31 and its equivalents): n₀ = 3.6923, χ₀ = -0.2403 eV⁻¹, χ = -0.1425 eV⁻¹, U = 2.853 eV
Mo (atom 32 and its equivalents): n₀ = 3.6690, χ₀ = -0.2346 eV⁻¹, χ = -0.1404 eV⁻¹, U = 2.854 eV
Mo (atom 33 and its equivalents): n₀ = 3.6937, χ₀ = -0.2404 eV⁻¹, χ = -0.1425 eV⁻¹, U = 2.853 eV

Our DFT code, linear response in r²SCAN+U, polymorph F2, in the lowest state of the search below, with U in = Co 4.23 eV, Mo 2.84 eV, cell repeated 1×1×1
Crystal: 34 atoms, lattice volume = 428.645 Å³
Co (atom 26 and its equivalents): n₀ = 7.1377, χ₀ = -0.0355 eV⁻¹, χ = -0.0307 eV⁻¹, U = 4.333 eV
Co (atom 27 and its equivalents): n₀ = 7.1260, χ₀ = -0.0315 eV⁻¹, χ = -0.0279 eV⁻¹, U = 4.059 eV
Co (atom 28 and its equivalents): n₀ = 7.1372, χ₀ = -0.0352 eV⁻¹, χ = -0.0306 eV⁻¹, U = 4.294 eV
Mo (atom 29 and its equivalents): n₀ = 3.7108, χ₀ = -0.2449 eV⁻¹, χ = -0.1436 eV⁻¹, U = 2.879 eV
Mo (atom 30 and its equivalents): n₀ = 3.6884, χ₀ = -0.2418 eV⁻¹, χ = -0.1449 eV⁻¹, U = 2.761 eV
Mo (atom 31 and its equivalents): n₀ = 3.7323, χ₀ = -0.2501 eV⁻¹, χ = -0.1460 eV⁻¹, U = 2.851 eV
Mo (atom 32 and its equivalents): n₀ = 3.7093, χ₀ = -0.2434 eV⁻¹, χ = -0.1439 eV⁻¹, U = 2.836 eV
Mo (atom 33 and its equivalents): n₀ = 3.7336, χ₀ = -0.2503 eV⁻¹, χ = -0.1460 eV⁻¹, U = 2.851 eV

U by element, polymorph F2. The U used comes from the state before the last search, as the mean over that element's sites, and the last column is how far it moves when recalculated in that search's lowest state
element  U used (eV)  from             change (eV)
Co       4.23         linear response  0.0
Mo       2.84         linear response  0.0

Occupation-matrix control in r²SCAN+U, polymorph F2, Co with 7 electrons: 12 of 12 starts converged (the shell has 10 high-spin fillings), and the lowest 10 are listed
start                            above lowest (eV an ion)  gap (eV)  moments (μB)
↑ z2 xz yz x2-y2 xy, ↓ xz x2-y2  0.0000                    1.59      Co |m| 2.62 to 2.65 Mo |m| 1.08 to 1.19
↑ z2 xz yz x2-y2 xy, ↓ z2 xz     0.0000                    1.59      Co |m| 2.62 to 2.65 Mo |m| 1.08 to 1.19
↑ z2 xz yz x2-y2 xy, ↓ z2 x2-y2  0.0028                    1.60      Co |m| 2.62 to 2.65 Mo |m| 1.08 to 1.19
↑ z2 xz yz x2-y2 xy, ↓ x2-y2 xy  0.0056                    1.61      Co |m| 2.62 to 2.65 Mo |m| 1.08 to 1.19
↑ z2 xz yz x2-y2 xy, ↓ xz yz     0.1531                    1.60      Co |m| 2.62 to 2.65 Mo |m| 1.08 to 1.19
↑ z2 xz yz x2-y2 xy, ↓ xz xy     0.3104                    1.67      Co |m| 2.62 to 2.64 Mo |m| 1.08 to 1.19
↑ z2 xz yz x2-y2 xy, ↓ yz xy     0.3347                    1.42      Co |m| 2.63 to 2.64 Mo |m| 1.08 to 1.19
↑ z2 xz yz x2-y2 xy, ↓ yz x2-y2  0.6081                    1.67      Co |m| 2.62 to 2.65 Mo |m| 1.07 to 1.18
↑ z2 xz yz x2-y2 xy, ↓ z2 yz     0.6085                    1.67      Co |m| 2.62 to 2.65 Mo |m| 1.07 to 1.18
↑ z2 xz yz x2-y2 xy, ↓ z2 xy     0.7767                    1.68      Co |m| 2.62 to 2.65 Mo |m| 1.07 to 1.18

Occupation-matrix control in r²SCAN+U, polymorph F2, Mo with 2 electrons: 12 of 12 starts converged (the shell has 10 high-spin fillings), and the lowest 10 are listed
start               above lowest (eV an ion)  gap (eV)  moments (μB)
↑ xz yz, ↓ none     0.0000                    1.61      Co |m| 2.62 to 2.65 Mo |m| 1.08 to 1.19
↑ xz xy, ↓ none     0.0000                    1.61      Co |m| 2.62 to 2.65 Mo |m| 1.08 to 1.19
↑ xz x2-y2, ↓ none  0.0000                    1.61      Co |m| 2.62 to 2.65 Mo |m| 1.08 to 1.19
↑ yz x2-y2, ↓ none  0.0000                    1.61      Co |m| 2.62 to 2.65 Mo |m| 1.08 to 1.19
↑ z2 xz, ↓ none     0.0000                    1.61      Co |m| 2.62 to 2.65 Mo |m| 1.08 to 1.19
↑ z2 yz, ↓ none     0.0000                    1.61      Co |m| 2.62 to 2.65 Mo |m| 1.08 to 1.19
↑ x2-y2 xy, ↓ none  0.0000                    1.61      Co |m| 2.62 to 2.65 Mo |m| 1.08 to 1.19
↑ z2 xy, ↓ none     0.0000                    1.60      Co |m| 2.62 to 2.65 Mo |m| 1.08 to 1.19
↑ z2 x2-y2, ↓ none  0.0000                    1.61      Co |m| 2.62 to 2.65 Mo |m| 1.08 to 1.19
↑ yz xy, ↓ none     0.2419                    0.94      F |m| 0.01 to 0.10 Co |m| 2.62 to 2.65 Mo |m| 1.07 to 1.19

U-ramping in r²SCAN+U, polymorph F2
share of U  E (eV)        gap (eV)
0           -61296.88599  0.421
0.1         -61295.65809  0.544
0.2         -61293.99274  0.698
0.4         -61291.59564  0.958
0.6         -61289.24818  1.22
0.8         -61286.94442  1.479
1           -61284.68181  1.734

The routes to the ground state at that U, polymorph F2. Each is named for its start, which the run is free to leave. The fillings tried have the nominal charge's count of electrons, or one within an electron of it. Where none of them beat the state that the search began with, an element's lowest filling is that state's
route                          E (eV)        gap (eV)  moments (μB)
lowest of all                  -61285.35038  1.647     Co -2.62,+2.64,-2.63 Mo +1.10,-1.18,+1.07,-1.17,+1.07
each element's lowest filling  -61285.31434  1.593     Co +2.62,+2.65,+2.63 Mo +1.11,+1.19,+1.08,+1.18,+1.08
Our code's search              -61285.35038  1.647     Co -2.62,+2.64,-2.63 Mo +1.10,-1.18,+1.07,-1.17,+1.07
U-ramping                      -61284.68181  1.734     Co +2.62,+2.65,+2.62 Mo +1.11,+1.19,+1.08,+1.18,+0.01

Unlike fillings after relaxation of the cell and atoms in r²SCAN+U+D4, polymorph F2. The spin orders are calculated on filling 1
state      atoms  volume (Å³ an atom)  space group  E (eV)        gap (eV)  moments (μB)
filling 1  34     13.019               P1           -61287.28991  1.577     Co +2.65,+2.65,+2.65 Mo +1.11,+1.19,+1.08,+1.17,+1.08
filling 2  34     13.043               P1           -61287.26848  1.59      Co +2.65,+2.65,+2.65 Mo +1.11,+1.19,+1.08,+1.17,+1.08
filling 3  34     12.998               P1           -61285.00085  1.806     Co +2.65,+2.65,+2.66 Mo +0.00,+0.02,+0.01,+0.02,+0.01

The same in HSE06+D4, polymorph F2
state      E (eV)        gap (eV)  moments (μB)
filling 1  -61189.05029  1.834     Co +2.65,+2.65,+2.65 Mo +1.10,+1.18,+1.07,+1.17,+1.07
filling 2  -61189.03635  1.85      Co +2.65,+2.65,+2.65 Mo +1.10,+1.18,+1.07,+1.16,+1.07
filling 3  -61187.09286  1.877     Co +2.64,+2.64,+2.65 Mo +0.00,+0.02,+0.01,+0.02,+0.01

The primitive cell to which the supercells and wavevectors below refer, and its spins, polymorph F2
a =   7.6087  -0.0026   0.0223  (Å; length 7.609)
b =   0.7865   7.5704   0.0136  (Å; length 7.611)
c =   0.1084   0.0719   7.6850  (Å; length 7.686)
element  fractional position   moment (μB)
Co       0.5496 0.9582 0.8789  +2.65
Co       0.0649 0.8809 0.3962  +2.65
Co       0.9853 0.3942 0.9178  +2.65
Mo       0.4674 0.4765 0.4006  +1.11
Mo       0.0623 0.8770 0.8933  +1.19
Mo       0.5558 0.9658 0.3777  +1.08
Mo       0.4664 0.4724 0.8964  +1.18
Mo       0.9806 0.3917 0.4162  +1.08

Collinear spin orders in r²SCAN+U, polymorph F2: the lowest 14 of 38, each against parallel spins in its own supercell (rows of the matrix on the primitive cell)
supercell    spins             above parallel (meV a primitive cell)  gap (eV)
110/020/001  ududuuuddududddu  -34.757                                1.68
110/020/001  udduudduduudduud  -33.334                                1.68
100/010/001  udududud          -32.121                                1.62
100/010/001  uduuuddd          -27.281                                1.63
100/010/001  ududuuuu          -25.654                                1.62
100/010/001  uuuudddd          -24.546                                1.63
100/010/001  uuudddud          -23.537                                1.63
110/020/001  uuuudududdududud  -20.954                                1.67
100/010/002  duudduuuudddduuu  -20.508                                1.60
100/010/001  uduuuudd          -20.024                                1.65
100/010/002  duuudddduddudddd  -19.959                                1.60
100/010/001  uuduuddd          -17.896                                1.58
100/010/001  uudduduu          -17.812                                1.60
110/020/001  duddddududuuuudu  -14.966                                1.68



Our DFT code, HSE06, polymorph F2, the lowest order, run in supercell 110/020/001
Crystal: 68 atoms, lattice volume = 885.310 Å³
Magnetization: 0.0000 μB (303.0000 up, 303.0000 down)
Absolute magnetization: 37.9103 μB (∫|ρ↑−ρ↓|, with the PAW one-centre terms)
E sigma→0 (E₀):  -122370.681011 eV

Our DFT code, HSE06, polymorph F2, a rival (udduudduduudduud in 110/020/001), run in supercell 110/020/001
Crystal: 68 atoms, lattice volume = 885.310 Å³
Magnetization: 0.0000 μB (303.0000 up, 303.0000 down)
Absolute magnetization: 37.7787 μB (∫|ρ↑−ρ↓|, with the PAW one-centre terms)
E sigma→0 (E₀):  -122370.688513 eV

